# Searches of neighbouring compositions: KH2Pb2AuO4

DFT here is VASP in r²SCAN+rVV10. “The potential” is a learned interatomic potential.

K2H3Pb3AuO6, as DFT relaxed it:
P1; a 6.785, b 7.178, c 10.415, α 88.3, β 74.8, γ 86.9
K 0.754 0.272 0.112
K 0.155 0.062 0.233
K 0.239 0.275 0.598
K 0.634 0.064 0.737
H 0.428 0.348 0.344
H 0.355 0.695 0.341
H 0.252 0.432 0.270
H 0.009 0.290 0.857
H 0.861 0.595 0.814
H 0.755 0.445 0.746
Pb 0.598 0.823 0.036
Pb 0.807 0.362 0.457
Pb 0.650 0.902 0.393
Pb 0.068 0.815 0.554
Pb 0.336 0.377 0.963
Pb 0.139 0.886 0.890
Au 0.967 0.653 0.163
Au 0.452 0.655 0.661
O 0.812 0.906 0.162
O 0.329 0.455 0.337
O 0.110 0.403 0.164
O 0.588 0.201 0.383
O 0.340 0.830 0.358
O 0.477 0.111 0.014
O 0.297 0.910 0.662
O 0.863 0.459 0.796
O 0.588 0.403 0.663
O 0.103 0.209 0.894
O 0.852 0.832 0.849
O 0.953 0.095 0.513
K has 5 or 7 O at 2.56–3.09 Å; H has 1 O at 0.98–1.01 Å; Pb has 3 O at 2.16–2.37 Å; Au has 2 O at 1.99–2.06 Å.

The relaxation of K2H3Pb3AuO6 on the coarser k-mesh, printed by the script:
step   energy/eV  volume/Å³  force/(eV/Å)  pressure/GPa  cycles
   1  -589.86251    493.213        0.3953         1.056      12
   2  -589.85584    483.403        0.4191         1.605      12
   3  -589.92602    489.871        0.0597         0.029      11
   4  -589.92399    488.114        0.1365        -0.084      11
   5  -589.93177    488.917        0.0442        -0.004      11
   6  -589.93083    488.209        0.0934        -0.033      12
   7  -589.93279    488.577        0.0455        -0.004      12
   8  -589.93282    488.612        0.0536        -0.047      13
   9  -589.93363    488.661        0.0103        -0.044      13

VASP's OSZICAR for K2H3Pb3AuO6, on the final 4×3×3 k-mesh:
       N       E                     dE             d eps       ncg     rms          rms(c)
DAV:   1    -0.590570621923E+03   -0.59057E+03   -0.85484E+00  9300   0.385E+01    0.162E+01
DAV:   2    -0.589954877086E+03    0.61574E+00   -0.14530E+00  9588   0.183E+01    0.586E+00
DAV:   3    -0.589972679604E+03   -0.17803E-01   -0.69040E-01 11068   0.663E+00    0.105E+00
DAV:   4    -0.589964136667E+03    0.85429E-02   -0.91052E-02 10420   0.294E+00    0.117E+00
DAV:   5    -0.589965636371E+03   -0.14997E-02   -0.25261E-02 10860   0.104E+00    0.241E-01
DAV:   6    -0.589965029752E+03    0.60662E-03   -0.36541E-03  9956   0.764E-01    0.836E-02
DAV:   7    -0.589965098232E+03   -0.68480E-04   -0.95703E-04 10412   0.216E-01    0.554E-02
DAV:   8    -0.589965091105E+03    0.71265E-05   -0.92033E-05  8828   0.127E-01    0.188E-02
DAV:   9    -0.589965091608E+03   -0.50227E-06   -0.17542E-05  4964   0.375E-02
   1 F= -.58996509E+03 E0= -.58996509E+03  d E =-.185870E-43

KH4Pb3AuO6, as DFT relaxed it:
P1; a 5.782, b 5.823, c 6.924, α 75.2, β 81.6, γ 81.8
K 0.673 0.942 0.577
H 0.180 0.003 0.649
H 0.695 0.432 0.568
H 0.297 0.699 0.938
H 0.545 0.296 0.301
Pb 0.173 0.055 0.160
Pb 0.177 0.466 0.583
Pb 0.779 0.671 0.111
Au 0.663 0.234 0.936
O 0.567 0.999 0.198
O 0.562 0.425 0.362
O 0.751 0.473 0.680
O 0.297 0.869 0.889
O 0.037 0.703 0.312
O 0.137 0.112 0.522
K has 6 O at 2.63–3.02 Å; H has 1 O at 0.97–0.99 Å; Pb has 3 or 4 O at 2.21–2.59 Å; Au has 2 O at 2.00–2.03 Å.

The relaxation of KH4Pb3AuO6 on the coarser k-mesh, printed by the script:
step   energy/eV  volume/Å³  force/(eV/Å)  pressure/GPa  cycles
   1  -289.16124    222.306        0.3893         1.192       9
   2  -289.15374    217.887        0.3873          1.84      11
   3  -289.18821     221.94        0.1072        -0.063      12
   4  -289.18058    221.765         0.204        -0.312      11
   5  -289.19098    222.116        0.1275         0.002      11
   6  -289.19196     222.05        0.0426        -0.046      10
   7  -289.19214    221.873         0.025         -0.08      12
   8  -289.19214    221.629        0.0121        -0.057      12

VASP's OSZICAR for KH4Pb3AuO6, on the final 4×4×4 k-mesh:
       N       E                     dE             d eps       ncg     rms          rms(c)
DAV:   1    -0.289207004668E+03   -0.28921E+03   -0.21292E+00  8688   0.204E+01    0.572E+00
DAV:   2    -0.289191507914E+03    0.15497E-01   -0.23160E-01  9960   0.739E+00    0.293E+00
DAV:   3    -0.289191682529E+03   -0.17462E-03   -0.48164E-02 10128   0.243E+00    0.743E-01
DAV:   4    -0.289191672975E+03    0.95541E-05   -0.58394E-03  9792   0.120E+00    0.240E-01
DAV:   5    -0.289191762004E+03   -0.89029E-04   -0.13558E-03  9640   0.360E-01    0.685E-02
DAV:   6    -0.289191761150E+03    0.85399E-06   -0.17007E-04  9264   0.199E-01    0.397E-02
DAV:   7    -0.289191768448E+03   -0.72971E-05   -0.43113E-05  8192   0.737E-02    0.162E-02
DAV:   8    -0.289191769215E+03   -0.76787E-06   -0.65604E-06  4336   0.668E-02
   1 F= -.28919177E+03 E0= -.28919177E+03  d E =-.905819E-79

KH2Pb3AuO5, as DFT relaxed it:
P1; a 3.670, b 9.578, c 11.658, α 76.3, β 82.3, γ 82.6
K 0.158 0.579 0.564
K 0.573 0.240 0.768
H 0.123 0.246 0.548
H 0.601 0.311 0.535
H 0.262 0.993 0.904
H 0.896 0.843 0.891
Pb 0.935 0.857 0.331
Pb 0.062 0.949 0.588
Pb 0.437 0.195 0.326
Pb 0.012 0.366 0.031
Pb 0.400 0.689 0.098
Pb 0.556 0.615 0.810
Au 0.764 0.029 0.057
Au 0.820 0.473 0.351
O 0.341 0.174 0.551
O 0.024 0.045 0.888
O 0.958 0.059 0.400
O 0.518 0.004 0.224
O 0.542 0.823 0.509
O 0.891 0.739 0.919
O 0.746 0.393 0.531
O 0.476 0.509 0.000
O 0.058 0.445 0.827
O 0.896 0.541 0.176
K has 5 or 6 O at 2.60–3.06 Å; H has 1 O at 0.97–0.99 Å; Pb has 3 or 4 O at 2.20–2.61 Å; Au has 2 O at 1.98–2.05 Å.

The relaxation of KH2Pb3AuO5 on the coarser k-mesh, printed by the script:
step   energy/eV  volume/Å³  force/(eV/Å)  pressure/GPa  cycles
   1  -546.34306    392.181        0.4181         1.324      12
   2  -546.32513    384.382        0.4272         1.987      11
   3  -546.39347    392.927        0.4798        -0.099      16
   4  -546.37935    391.192        0.4069        -0.359      12
   5  -546.39776     391.93        0.4851        -0.005      11
   6  -546.40116    392.262        0.1397        -0.044      12
   7  -546.40165    391.793        0.0865        -0.023      12
   8  -546.40181    392.032        0.0349         0.048      12
   9  -546.34973    400.042        0.9456         -0.82      11
  10  -546.40169    392.645        0.0498          -0.1      13
  11  -546.40179    392.578        0.0186        -0.093      13

VASP's OSZICAR for KH2Pb3AuO5, on the final 6×3×2 k-mesh:
       N       E                     dE             d eps       ncg     rms          rms(c)
DAV:   1    -0.546479796134E+03   -0.54648E+03   -0.42276E+00  8584   0.174E+01    0.333E+00
DAV:   2    -0.546397770672E+03    0.82025E-01   -0.48579E-01  9656   0.769E+00    0.339E+00
DAV:   3    -0.546397550473E+03    0.22020E-03   -0.75418E-02  9808   0.211E+00    0.287E+00
DAV:   4    -0.546403017805E+03   -0.54673E-02   -0.29587E-02  9592   0.192E+00    0.670E-01
DAV:   5    -0.546397185603E+03    0.58322E-02   -0.13412E-02  9472   0.160E+00    0.289E-01
DAV:   6    -0.546397479830E+03   -0.29423E-03   -0.60852E-03  9816   0.389E-01    0.236E-01
DAV:   7    -0.546397495949E+03   -0.16119E-04   -0.33550E-04  9152   0.192E-01    0.161E-01
DAV:   8    -0.546397509964E+03   -0.14015E-04   -0.15939E-04  8008   0.102E-01    0.539E-02
DAV:   9    -0.546397489945E+03    0.20019E-04   -0.55451E-05  7128   0.844E-02    0.312E-02
DAV:  10    -0.546397486858E+03    0.30863E-05   -0.13012E-05  4432   0.268E-02
   1 F= -.54639749E+03 E0= -.54639749E+03  d E =-.286729E-61

PbO, as DFT relaxed it:
P4/nmm (origin choice 1); a 3.985, b 3.985, c 5.025, α 90.0, β 90.0, γ 90.0
Pb 2c 0.500 0.000 0.236
O 2a 0.500 0.500 0.000
Pb has 4 O at 2.32 Å.

The relaxation of PbO on the coarser k-mesh, printed by the script:
step   energy/eV  volume/Å³  force/(eV/Å)  pressure/GPa  cycles
   1  -127.69711     84.921        0.1228        -0.824       8
   2   -127.7068     83.228        0.1306        -0.402      10
   3  -127.71627     79.609        0.0481         0.247      10
   4  -127.71657     79.813        0.0018         0.007      11

VASP's OSZICAR for PbO, on the final 6×6×5 k-mesh:
       N       E                     dE             d eps       ncg     rms          rms(c)
DAV:   1    -0.127782765777E+03   -0.12778E+03   -0.16720E+00  4128   0.115E+01    0.154E+00
DAV:   2    -0.127721828173E+03    0.60938E-01   -0.56727E-01  5248   0.476E+00    0.696E-01
DAV:   3    -0.127719608908E+03    0.22193E-02   -0.31322E-02  4032   0.145E+00    0.335E-01
DAV:   4    -0.127719691571E+03   -0.82663E-04   -0.67646E-03  4784   0.773E-01    0.940E-02
DAV:   5    -0.127719535578E+03    0.15599E-03   -0.10456E-03  4816   0.357E-01    0.335E-02
DAV:   6    -0.127719552186E+03   -0.16608E-04   -0.11076E-04  4112   0.795E-02    0.119E-02
DAV:   7    -0.127719550943E+03    0.12428E-05   -0.59169E-06  4224   0.252E-02    0.138E-03
DAV:   8    -0.127719551588E+03   -0.64425E-06   -0.41376E-07  2656   0.421E-03
   1 F= -.12771955E+03 E0= -.12771955E+03  d E =-.124540E-24

Pb3O4, as DFT relaxed it:
P42/mbc; a 8.821, b 8.821, c 6.608, α 90.0, β 90.0, γ 90.0
Pb 8h 0.161 0.856 0.500
Pb 4d 0.000 0.500 0.750
O 8h 0.863 0.406 0.500
O 8g 0.172 0.328 0.750
Pb has 3 or 6 O at 2.15–2.33 Å.

The relaxation of Pb3O4 on the coarser k-mesh, printed by the script:
step   energy/eV  volume/Å³  force/(eV/Å)  pressure/GPa  cycles
   1  -792.21768    529.253        0.0635        -1.133       9
   2  -792.27218    518.736         0.067        -0.239      11
   3  -792.28348    514.179        0.0127         0.021      11

VASP's OSZICAR for Pb3O4, on the final 4×3×3 k-mesh:
       N       E                     dE             d eps       ncg     rms          rms(c)
DAV:   1    -0.792292931983E+03   -0.79229E+03   -0.42448E+00  3948   0.185E+01    0.176E+00
DAV:   2    -0.792298965932E+03   -0.60339E-02   -0.67652E-01  5192   0.444E+00    0.920E-01
DAV:   3    -0.792303800086E+03   -0.48342E-02   -0.57280E-02  5496   0.126E+00    0.492E-01
DAV:   4    -0.792305557185E+03   -0.17571E-02   -0.11822E-02  5456   0.115E+00    0.179E-01
DAV:   5    -0.792305218679E+03    0.33851E-03   -0.21195E-03  5692   0.365E-01    0.430E-02
DAV:   6    -0.792305255772E+03   -0.37093E-04   -0.56614E-04  5416   0.148E-01    0.198E-02
DAV:   7    -0.792305257436E+03   -0.16637E-05   -0.32040E-05  2932   0.548E-02
   1 F= -.79230526E+03 E0= -.79230526E+03  d E =-.307092E-48

KH9O5, as DFT relaxed it:
P21/c; a 6.805, b 10.914, c 7.083, α 90.0, β 98.2, γ 90.0
K 4e 0.584 0.843 0.648
H 4e 0.062 0.915 0.376
H 4e 0.107 0.913 0.602
H 4e 0.948 0.755 0.987
H 4e 0.886 0.880 0.076
H 4e 0.246 0.901 0.890
H 4e 0.320 0.055 0.756
H 4e 0.530 0.103 0.843
H 4e 0.975 0.549 0.343
H 4e 0.261 0.736 0.454
O 4e 0.127 0.864 0.486
O 4e 0.842 0.817 0.977
O 4e 0.449 0.078 0.722
O 4e 0.343 0.837 0.943
O 4e 0.069 0.999 0.782
K has 8 O at 2.73–3.17 Å; H has 1 O at 0.97–1.00 Å.

The relaxation of KH9O5 on the coarser k-mesh, printed by the script:
step   energy/eV  volume/Å³  force/(eV/Å)  pressure/GPa  cycles
   1  -341.29622    570.946        0.1832        -1.338       9
   2  -341.38249      560.2        0.1914        -1.002       9
   3  -341.45495    551.117        0.1456        -0.836      10
   4    -341.509      542.4        0.1047        -0.604       9
   5  -341.54438    533.734        0.0964        -0.463      10
   6  -341.55699    523.877        0.0932        -0.085      10
   7  -341.55217     520.24         0.334         -0.17      10
   8  -341.56409    524.555        0.0551        -0.231      11
   9  -341.56512    523.778        0.0815        -0.239       9
  10  -341.56663    522.467        0.0928        -0.237       9
  11  -341.56628    520.751        0.0273        -0.106       9

VASP's OSZICAR for KH9O5, on the final 4×4×2 k-mesh:
       N       E                     dE             d eps       ncg     rms          rms(c)
DAV:   1    -0.341563096945E+03   -0.34156E+03   -0.36689E+00  8040   0.125E+01    0.146E+00
DAV:   2    -0.341574000379E+03   -0.10903E-01   -0.22634E-01 11295   0.248E+00    0.123E+00
DAV:   3    -0.341573261262E+03    0.73912E-03   -0.10165E-02 10890   0.523E-01    0.819E-01
DAV:   4    -0.341573020896E+03    0.24037E-03   -0.42379E-03 10590   0.303E-01    0.169E-01
DAV:   5    -0.341573093333E+03   -0.72438E-04   -0.10220E-03 10530   0.161E-01    0.168E-01
DAV:   6    -0.341573094773E+03   -0.14393E-05   -0.18878E-04 10785   0.755E-02    0.584E-02
DAV:   7    -0.341573088676E+03    0.60966E-05   -0.52432E-05  8415   0.525E-02
   1 F= -.34157309E+03 E0= -.34157309E+03  d E =-.159693E-22

The lowest states of the two searches for KH3Pb3Au2O6, in the potential:
group  atoms  Å³/atom  meV/atom
P-1       30    16.37       0.0
P1        15    16.88       4.1
P1        15    15.88      10.0
P1        30    16.64      10.5
P1        15    17.26      10.6
P1        15    16.82      13.0
P1        30    16.87      16.6
P1        30    15.93      18.5
P1        30    16.08      25.7
P1        30    17.22      25.9
P1        15    16.37      26.0
P1        15    16.16      26.4

The lowest of them:
P-1; a 5.561, b 6.685, c 14.175, α 88.0, β 84.1, γ 69.5
K 2i 0.058 0.042 0.753
H 2i 0.856 0.806 0.861
H 2i 0.371 0.115 0.204
H 2i 0.727 0.778 0.664
Pb 2i 0.309 0.831 0.516
Pb 2i 0.316 0.810 0.985
Pb 2i 0.473 0.514 0.728
Au 2i 0.857 0.601 0.099
Au 2i 0.911 0.593 0.405
O 2i 0.686 0.916 0.856
O 2i 0.550 0.821 0.693
O 2i 0.979 0.859 0.433
O 2i 0.925 0.868 0.063
O 2i 0.789 0.333 0.145
O 2i 0.844 0.332 0.364
K has 6 O at 2.68–2.91 Å; H has 1 O at 0.97–0.99 Å; Pb has 3 O at 2.22–2.32 Å; Au has 2 O at 1.99–2.03 Å.

The lowest states of the two searches for K2H3Pb3AuO6, in the potential:
group  atoms  Å³/atom  meV/atom
P1        30    16.44       0.0
P1        15    16.56       0.2
P1        15    16.43       1.5
P1        15    16.32       1.7
P1        30    16.35       1.8
P1        15    16.41       3.0
P1        15    17.71       3.0
P1        15    17.14       6.1
P1        15    17.01       6.2
P1        30    17.38       6.2
P1        30    17.39       6.5
P1        15    17.33       6.7

The lowest of them:
P1; a 6.795, b 7.143, c 10.535, α 88.4, β 75.2, γ 86.3
K 0.754 0.270 0.114
K 0.155 0.061 0.233
K 0.240 0.277 0.597
K 0.634 0.065 0.737
H 0.426 0.350 0.344
H 0.354 0.699 0.344
H 0.254 0.434 0.270
H 0.011 0.284 0.858
H 0.864 0.592 0.811
H 0.763 0.445 0.741
Pb 0.599 0.825 0.035
Pb 0.804 0.361 0.457
Pb 0.651 0.901 0.390
Pb 0.069 0.819 0.552
Pb 0.331 0.375 0.965
Pb 0.139 0.883 0.888
Au 0.966 0.652 0.162
Au 0.450 0.656 0.659
O 0.803 0.903 0.166
O 0.327 0.457 0.338
O 0.114 0.403 0.159
O 0.591 0.198 0.383
O 0.339 0.834 0.363
O 0.477 0.113 0.016
O 0.288 0.909 0.667
O 0.871 0.458 0.788
O 0.592 0.403 0.655
O 0.102 0.205 0.898
O 0.849 0.835 0.855
O 0.955 0.098 0.516
K has 5 or 7 O at 2.56–3.12 Å; H has 1 O at 0.98–1.00 Å; Pb has 3 O at 2.14–2.34 Å; Au has 2 O at 1.99–2.05 Å.

The lowest states of the two searches for K2H4Pb3Au2O7, in the potential:
group  atoms  Å³/atom  meV/atom
P1        36    16.12       0.0
P1        36    15.95       0.7
P1        36    15.88       0.9
P1        36    16.22       1.6
P1        36    16.08       3.2
P1        36    15.88       3.3
P1        18    17.00       5.6
P1        36    16.82       6.1
P21       36    18.18       7.2
P1        36    17.37       8.5
P1        36    17.38       8.6
P1        36    18.21       9.2

The lowest of them:
P1; a 5.970, b 9.903, c 11.069, α 68.4, β 79.1, γ 73.4
K 0.935 0.479 0.000
K 0.349 0.238 0.206
K 0.967 0.925 0.282
K 0.879 0.794 0.693
H 0.797 0.246 0.139
H 0.075 0.685 0.492
H 0.748 0.212 0.019
H 0.448 0.385 0.975
H 0.001 0.525 0.676
H 0.552 0.883 0.200
H 0.457 0.717 0.529
H 0.421 0.865 0.342
Pb 0.435 0.454 0.735
Pb 0.857 0.545 0.384
Pb 0.419 0.572 0.201
Pb 0.351 0.999 0.536
Pb 0.378 0.044 0.885
Pb 0.892 0.148 0.727
Au 0.870 0.822 0.033
Au 0.344 0.720 0.887
Au 0.357 0.317 0.529
Au 0.830 0.211 0.395
O 0.364 0.525 0.032
O 0.218 0.416 0.358
O 0.990 0.699 0.205
O 0.916 0.675 0.501
O 0.862 0.180 0.083
O 0.467 0.305 0.936
O 0.711 0.349 0.226
O 0.322 0.926 0.750
O 0.756 0.952 0.857
O 0.490 0.226 0.705
O 0.450 0.938 0.254
O 0.053 0.491 0.763
O 0.315 0.791 0.501
O 0.965 0.062 0.562
K has 4 to 6 O at 2.55–3.15 Å; H has 1 O at 0.97–1.01 Å; Pb has 3 or 4 O at 2.18–2.51 Å; Au has 2 O at 1.98–2.04 Å.

The lowest states of the two searches for KH2Pb3AuO5, in the potential:
group  atoms  Å³/atom  meV/atom
P1        24    16.34       0.0
P1        12    16.59       0.0
P1        48    16.34       1.1
P1        12    17.74       1.2
P1        48    16.86       1.3
P1        24    16.31       1.4
P1        48    16.42       1.6
P1        24    16.61       7.4
P1        24    16.70       8.7
P1        24    16.55       9.5
P1        24    16.58       9.9
P1        24    16.57      11.2

The lowest of them:
P1; a 3.691, b 9.565, c 11.586, α 76.3, β 82.4, γ 82.9
K 0.169 0.576 0.564
K 0.560 0.240 0.772
H 0.134 0.241 0.548
H 0.614 0.309 0.534
H 0.249 0.991 0.901
H 0.877 0.847 0.890
Pb 0.925 0.854 0.335
Pb 0.073 0.950 0.587
Pb 0.442 0.189 0.324
Pb 0.007 0.372 0.033
Pb 0.410 0.690 0.100
Pb 0.575 0.618 0.811
Au 0.770 0.030 0.058
Au 0.825 0.471 0.350
O 0.348 0.169 0.551
O 0.018 0.048 0.888
O 0.961 0.057 0.399
O 0.526 0.002 0.225
O 0.531 0.823 0.506
O 0.866 0.743 0.919
O 0.756 0.391 0.529
O 0.472 0.513 0.000
O 0.047 0.447 0.830
O 0.895 0.544 0.174
K has 4 or 6 O at 2.59–3.07 Å; H has 1 O at 0.96–0.99 Å; Pb has 3 or 4 O at 2.19–2.57 Å; Au has 2 O at 1.98–2.04 Å.

The lowest states of the two searches for KH4Pb3AuO6, in the potential:
group  atoms  Å³/atom  meV/atom
P1        15    14.82       0.0
P1        15    15.29       2.3
P1        15    14.71       2.8
P1        15    15.18       3.6
P1        30    14.93       4.0
P1        30    14.80       5.0
P1        15    15.12       5.9
P1        30    15.30       6.8
P1        60    15.30       7.5
P1        15    15.86       8.9
P1        30    15.62       8.9
P1        30    15.30       9.1

The lowest of them:
P1; a 5.792, b 5.821, c 6.953, α 74.6, β 81.4, γ 82.1
K 0.675 0.942 0.576
H 0.177 0.010 0.644
H 0.694 0.432 0.575
H 0.297 0.703 0.933
H 0.541 0.299 0.304
Pb 0.179 0.051 0.153
Pb 0.174 0.466 0.581
Pb 0.781 0.666 0.117
Au 0.665 0.229 0.940
O 0.566 0.989 0.198
O 0.563 0.425 0.365
O 0.754 0.471 0.685
O 0.294 0.874 0.886
O 0.038 0.703 0.311
O 0.135 0.121 0.518
K has 6 O at 2.64–3.02 Å; H has 1 O at 0.96–0.98 Å; Pb has 3 or 4 O at 2.19–2.65 Å; Au has 2 O at 2.00–2.02 Å.

The lowest states of the two searches for K2H2Pb3Au2O6, in the potential:
group  atoms  Å³/atom  meV/atom
P1        15    18.97       0.0
P1        30    19.18       3.9
P1        30    18.80       5.6
P1        45    18.12       6.2
P1        30    18.45       6.4
P1        15    18.51       6.4
P1        30    18.43      22.1
P1        30    19.00      25.5
P1        30    18.58      26.6
P1        30    18.41      27.8
P1        30    18.70      29.0
P1        30    19.01      30.1

The lowest of them:
P1; a 5.605, b 6.094, c 9.746, α 104.2, β 90.7, γ 117.1
K 0.574 0.538 0.662
K 0.917 0.200 0.463
H 0.180 0.753 0.774
H 0.082 0.003 0.687
Pb 0.714 0.811 0.036
Pb 0.006 0.354 0.881
Pb 0.207 0.786 0.295
Au 0.574 0.459 0.314
Au 0.383 0.130 0.007
O 0.104 0.576 0.718
O 0.338 0.838 0.086
O 0.393 0.184 0.411
O 0.922 0.026 0.689
O 0.801 0.769 0.243
O 0.429 0.406 0.913
K has 5 O at 2.65–2.93 Å; H has 1 O at 0.96–0.97 Å; Pb has 3 O at 2.14–2.28 Å; Au has 2 O at 1.99–2.04 Å.
